# Phonons of S51 in DFT: Tl2GaRhF6

Calculated with VASP (r²SCAN+rVV10) and phonopy.

## The displacements

| Run | Atom | Displacement (Å) | Energy above the undisplaced cell (meV) | Restoring force over displacement (eV/Å²) | Electronic steps |
| --- | --- | --- | --- | --- | --- |
| 1 | F 1 | −0.0114 0.0164 −0.0001 | 2.22 | 8.170 | 22 |
| 2 | F 1 | −0.0114 −0.0164 −0.0001 | 2.24 | 9.707 | 22 |
| 3 | F 1 | 0.0080 −0.0051 0.0176 | 2.58 | 10.929 | 18 |
| 4 | F 7 | −0.0114 0.0164 −0.0001 | 2.23 | 9.724 | 15 |
| 5 | F 7 | −0.0114 −0.0164 −0.0001 | 2.22 | 8.173 | 19 |
| 6 | F 7 | 0.0080 −0.0051 0.0176 | 1.56 | 5.575 | 21 |
| 7 | F 25 | −0.0114 0.0164 −0.0001 | 1.37 | 4.911 | 19 |
| 8 | F 25 | −0.0114 −0.0164 −0.0001 | 1.37 | 4.911 | 21 |
| 9 | F 25 | 0.0080 −0.0051 0.0176 | 2.89 | 11.316 | 22 |
| 10 | Ga 37 | −0.0114 0.0164 −0.0001 | 4.77 | 20.825 | 19 |
| 11 | Ga 37 | −0.0114 −0.0164 −0.0001 | 4.86 | 20.885 | 21 |
| 12 | Ga 37 | 0.0080 −0.0051 0.0176 | 5.40 | 24.321 | 18 |
| 13 | Rh 43 | −0.0114 0.0164 −0.0001 | 4.11 | 18.222 | 18 |
| 14 | Rh 43 | −0.0114 −0.0164 −0.0001 | 4.15 | 18.228 | 26 |
| 15 | Rh 43 | 0.0080 −0.0051 0.0176 | 5.07 | 22.952 | 18 |
| 16 | Tl 49 | −0.0114 0.0164 −0.0001 | 1.03 | 2.468 | 21 |
| 17 | Tl 49 | −0.0114 −0.0164 −0.0001 | 1.03 | 2.475 | 18 |
| 18 | Tl 49 | 0.0080 −0.0051 0.0176 | 1.06 | 2.115 | 22 |
| 19 | F 1 | 0.0114 −0.0164 0.0001 | 2.00 | 7.884 | 24 |
| 20 | F 1 | 0.0114 0.0164 0.0001 | 2.52 | 9.108 | 22 |
| 21 | F 1 | −0.0080 0.0051 −0.0176 | 2.88 | 11.503 | 23 |
| 22 | F 7 | 0.0114 −0.0164 0.0001 | 2.50 | 9.100 | 16 |
| 23 | F 7 | 0.0114 0.0164 0.0001 | 1.99 | 7.880 | 22 |
| 24 | F 7 | −0.0080 0.0051 −0.0176 | 1.63 | 5.597 | 21 |
| 25 | F 25 | 0.0114 −0.0164 0.0001 | 1.54 | 4.835 | 16 |
| 26 | F 25 | 0.0114 0.0164 0.0001 | 1.58 | 4.844 | 19 |
| 27 | F 25 | −0.0080 0.0051 −0.0176 | 2.82 | 12.332 | 20 |
| 28 | Tl 49 | 0.0114 −0.0164 0.0001 | 0.92 | 2.422 | 22 |
| 29 | Tl 49 | 0.0114 0.0164 0.0001 | 0.93 | 2.429 | 19 |
| 30 | Tl 49 | −0.0080 0.0051 −0.0176 | 0.77 | 2.136 | 18 |
| 31 | Ga 37 | 0.0114 −0.0164 0.0001 | 4.80 | 20.822 | 22 |
| 32 | Ga 37 | 0.0114 0.0164 0.0001 | 4.85 | 20.883 | 22 |
| 33 | Ga 37 | −0.0080 0.0051 −0.0176 | 5.38 | 24.321 | 16 |
| 34 | Rh 43 | 0.0114 −0.0164 0.0001 | 4.14 | 18.222 | 22 |
| 35 | Rh 43 | 0.0114 0.0164 0.0001 | 4.14 | 18.228 | 19 |
| 36 | Rh 43 | −0.0080 0.0051 −0.0176 | 5.09 | 22.952 | 23 |

## The run that the report quotes

```
DAV:  12    -0.106088906752E+04    0.20837E-03   -0.54615E-05  7288   0.177E-02    0.191E-02
DAV:  13    -0.106088895166E+04    0.11586E-03   -0.19141E-05  5840   0.111E-02    0.204E-02
DAV:  14    -0.106088903232E+04   -0.80653E-04   -0.64561E-06  4872   0.788E-03    0.149E-02
DAV:  15    -0.106088893757E+04    0.94745E-04   -0.37978E-06  4824   0.654E-03    0.219E-02
DAV:  16    -0.106088901676E+04   -0.79193E-04   -0.14862E-06  4592   0.596E-03    0.104E-02
DAV:  17    -0.106088898423E+04    0.32534E-04   -0.67963E-07  4264   0.364E-03    0.180E-03
DAV:  18    -0.106088898388E+04    0.34604E-06   -0.49429E-07  4232   0.395E-03
   1 F= -.10608890E+04 E0= -.10608890E+04  d E =-.426264E-27
```

```
  FREE ENERGIE OF THE ION-ELECTRON SYSTEM (eV)
  ---------------------------------------------------
  free  energy   TOTEN  =     -1060.88898388 eV

  energy  without entropy=    -1060.88898388  energy(sigma->0) =    -1060.88898388
 POSITION                                       TOTAL-FORCE (eV/Angst)
 -----------------------------------------------------------------------------------
     -0.19604     -4.19301      6.12568        -0.005526     -0.009000      0.006044
     -5.26128      4.14762      1.34714         0.053611     -0.100793      0.118653
     -6.01051     -1.41280      6.09508        -0.003976     -0.008299      0.005697
     -5.26128     -1.41280      1.34714        -0.005486     -0.009957      0.007623
     -0.19604      1.36741      6.12568        -0.003209     -0.009713      0.004915
     -5.26128     -6.97322      1.34714        -0.005297     -0.015147      0.009106
     -0.19604     -1.36741      6.12568        -0.004531      0.008288      0.005301
     -5.26128      6.97322      1.34714         0.037436      0.046271      0.084815
     -6.01051      1.41280      6.09508        -0.005240      0.009773      0.006940
     -5.26128      1.41280      1.34714        -0.005515      0.017318      0.009391
     -6.01051     -4.14762      6.09508        -0.001414      0.008396      0.002762
     -5.26128     -4.14762      1.34714        -0.004905      0.010098      0.007652
     -2.05163      4.19301      8.11813         0.058668     -0.067935      0.092532
     -7.11687     -4.14762      3.33959         0.004121      0.011163     -0.008465
     -2.05163     -1.36741      8.11813         0.004387      0.005018     -0.005420
     -1.30241     -1.36741      3.37019         0.006428      0.010474     -0.009506
     -2.05163     -6.92783      8.11813         0.004211      0.010213     -0.006885
     -7.11687      1.41280      3.33959         0.005665      0.011875     -0.008796
     -2.05163      1.36741      8.11813         0.045271      0.020936      0.066194
     -1.30241      1.36741      3.37019         0.004775     -0.011786     -0.009192
     -2.05163     -4.19301      8.11813         0.004431     -0.009960     -0.006877
     -1.30241     -4.19301      3.37019         0.007842     -0.011678     -0.011674
     -2.05163     -9.75343      8.11813         0.003757     -0.002771     -0.005094
     -7.11687     -1.41280      3.33959         0.004020     -0.010313     -0.007564
      0.31593     -5.56042      8.28933        -0.012569     -0.000185     -0.004010
     -4.74931      2.78021      3.51079        -0.017436      0.003855     -0.012644
     -5.49853     -2.78021      8.25873        -0.005436      0.001799     -0.001433
     -4.74931     -2.78021      3.51079        -0.011313     -0.000030     -0.004109
      0.31593      0.00000      8.28933        -0.008629     -0.001247     -0.001084
     -4.74931     -8.34063      3.51079        -0.014505     -0.002589     -0.007943
     -2.56361      5.56042      5.95448         0.006926      0.004235     -0.005251
     -7.62884     -2.78021      1.17594         0.011906      0.000176      0.003528
     -2.56361     -0.00000      5.95448         0.009872     -0.002319     -0.000652
     -1.81438     -0.00000      1.20654         0.015776     -0.000912      0.006339
     -2.56361     -5.56042      5.95448         0.013116      0.000333      0.003336
     -7.62884      2.78021      1.17594         0.018997      0.002210      0.006032
     -6.93830     -2.78021      7.09130        -0.017208     -0.026396      0.018975
     -6.18908     -2.78021      2.34336         0.000675     -0.000447      0.000292
     -1.12384      0.00000      7.12190        -0.011802      0.015927      0.009897
     -0.37461     -0.00000      2.37397        -0.011654      0.015768      0.009965
     -1.12384     -5.56042      7.12190         0.000653     -0.000477      0.000281
     -6.18907      2.78021      2.34336        -0.017310     -0.026675      0.019315
     -5.80649      5.55528     -0.01300        -0.175109      0.112788     -0.409198
     -0.74923      2.78021      4.74794         0.003507      0.000926      0.002887
     -5.81446     -0.00000     -0.03060        -0.003296     -0.000882     -0.001704
     -0.74923     -2.78021      4.74794         0.003534      0.000940      0.002850
     -5.81446     -5.56042     -0.03060        -0.003280     -0.000864     -0.001705
     -6.56369     -0.00000      4.71733         0.001189     -0.000940      0.001571
      1.08692     -2.78021      8.29458         0.009851     -0.002326     -0.011046
     -3.97832      5.56042      3.51604         0.011025      0.000542      0.001004
     -4.72755     -0.00000      8.26397         0.006694     -0.000306     -0.011729
     -3.97832     -0.00000      3.51604         0.003961     -0.001163     -0.008548
     -4.72755     -5.56042      8.26397         0.001585      0.000646     -0.012762
     -3.97832     -5.56042      3.51604         0.001628     -0.000440     -0.008737
     -3.33459      2.78021      5.94923         0.003329      0.001920      0.020985
     -2.58537      2.78021      1.20130         0.002306     -0.000858      0.008905
     -3.33459     -2.78021      5.94923        -0.006035      0.001003      0.011281
     -2.58537     -2.78021      1.20130        -0.005900      0.002121      0.007193
     -3.33459     -8.34063      5.94923        -0.003688      0.000309      0.011506
     -8.39983     -0.00000      1.17069        -0.000883      0.001087      0.008258
 -----------------------------------------------------------------------------------
    total drift:                               -0.000094     -0.000040     -0.000012
```

## Frequencies at the wave vectors that the supercell holds, in THz

(−0.167, 0.333, 0.333): 0.97 1.14 1.31 1.62 1.69 2.20 2.28 2.65 3.17 3.59 4.23 4.45 4.65 5.23 5.67 6.02 6.25 6.87 7.72 7.88 8.54 9.44 9.65 10.65 12.44 13.84 14.78 15.55 16.11 17.09

(0.333, 0.333, 0.333): 1.08 1.16 1.27 1.67 1.71 2.15 2.31 2.72 3.44 4.01 4.04 4.40 4.67 4.96 5.64 5.79 6.22 6.83 7.62 8.09 8.38 9.14 10.05 10.83 12.34 14.12 14.74 15.35 16.09 16.92

(0.500, 0.000, 0.000): 1.26 1.33 1.34 1.48 1.53 1.78 2.66 2.83 3.12 3.32 4.36 4.38 4.51 4.74 5.31 5.74 6.69 6.95 7.57 8.49 8.85 9.13 9.63 10.24 12.33 13.74 14.77 15.75 16.30 17.06

Further known sources of error: the phonons' missing dipole–dipole term.
